# The study of a defect for F1-1: Ca5Mg4H14S2

Its self-consistent runs, the preliminary ones and those for corrections included. Energies and band edges depend on the cutoff and k-points, and different programs and functionals share no zero. A gap that is reported also takes in k-points off these meshes
| Program | Functional | Cutoff (eV) | Cell | Å³/atom | k-points | Energy (eV) | Band edges on its mesh (eV) | Pressure (GPa) | Largest force (eV/Å) |
| --- | --- | --- | --- | --- | --- | --- | --- | --- | --- |
| Our DFT code | r2scan+rvv10 | 500 | Ca10Mg8H28S4 | 12.192 | 10 | −37721.19072 | 4.6773 7.8677 | 0.126 | 0.0233 |
| Our DFT code | r2scan+rvv10 | 500 | Ca10Mg8H28S4 | 12.221 | 10 | −37721.19204 | 4.6508 7.8475 | −0.002 | 0.0028 |
| Our DFT code | r2scan+rvv10 | 500 | Ca10Mg8H28S4 | 12.221 | 36 | −37721.19204 | 4.7364 7.8340 | −0.002 | 0.0028 |
| Our DFT code | r2scan (the frozen core as stored) | 500 | Ca10Mg8H28S4 | 12.221 | 10 | −37734.48923 | 4.6529 7.8896 | 0.481 | 0.0150 |
| Our DFT code | r2scan (the frozen core as stored) | 500 | Ca10Mg8H28S4 | 12.221 | 36 | −37734.48924 | 4.7385 7.8762 | 0.481 | 0.0150 |
| Our DFT code | r2scan (the frozen core as stored) | 500 | Ca10Mg8H28S4 | 12.221 | 36 | −37734.48924 | 4.7385 7.8762 |  |  |
| Our DFT code | hse06 (the frozen core as stored) | 500 | Ca10Mg8H28S4 | 12.221 | 6 | −37657.86165 | 4.2273 8.0874 |  |  |
| Our DFT code | r2scan (the frozen core as stored) | 500 | Ca10Mg8H28S4 | 12.221 | 19 | −37734.48915 | 4.6972 7.8611 | 0.481 | 0.0150 |
| VASP | r2scan | 330 | Ca10Mg8H28S4 | 12.221 | 19 | −268.75948 |  | −0.260 | 0.0533 |
| VASP | r2scan+rvv10 | 330 | Ca10Mg8H28S4 | 12.221 | 19 | −264.09021 |  | −0.738 | 0.0456 |
| Our DFT code | r2scan | 500 | Ca10Mg8H28S4 | 12.221 | 10 | −37734.50652 | 4.6548 7.8908 | 0.495 | 0.0148 |
| Our DFT code | r2scan | 500 | Ca10Mg8H28S4 | 12.221 | 36 | −37734.50653 | 4.7405 7.8775 | 0.495 | 0.0148 |
| Our DFT code | r2scan | 500 | Ca10Mg8H28S4 | 12.221 | 10 | −37734.50652 | 4.6548 7.8908 |  |  |
| VASP | r2scan+rvv10 | 330 | Ca1 | 43.109 | 56 | −6.74690 |  | −0.239 | 0.0000 |
| VASP | r2scan+rvv10 | 330 | Mg2 | 22.578 | 105 | −8.04209 |  | −0.429 | 0.0000 |
| VASP | r2scan+rvv10 | 330 | S32 | 27.831 | 4 | −251.78277 |  | −1.056 | 0.0614 |
| Our DFT code | r2scan+rvv10 (spin) | 500 | Ca4H8 | 11.866 | 18 | −7419.30973 | 4.2160 7.7423 | −0.809 | 0.0370 |
| Our DFT code | r2scan+rvv10 | 500 | Ca4H8 | 11.713 | 16 | −7419.31640 | 4.3233 7.8843 | −0.187 | 0.0099 |
| Our DFT code | r2scan+rvv10 | 500 | Ca4H8 | 11.713 | 60 | −7419.31647 | 4.3057 7.8692 | −0.187 | 0.0100 |
| Our DFT code | r2scan+rvv10 (spin) | 500 | Ca1S1 | 23.207 | 16 | −2731.14294 | 5.6649 8.4386 | −0.995 | 0.0000 |
| Our DFT code | r2scan+rvv10 | 500 | Ca1S1 | 22.841 | 10 | −2731.14381 | 5.8319 8.7027 | −0.004 | 0.0000 |
| Our DFT code | r2scan+rvv10 | 500 | Ca1S1 | 22.841 | 35 | −2731.14570 | 5.8299 8.6094 | −0.027 | 0.0000 |
| Our DFT code | r2scan+rvv10 (spin) | 500 | Mg2H4 | 9.995 | 26 | −3917.22965 | 1.6705 6.0955 | −0.066 | 0.0117 |
| Our DFT code | r2scan+rvv10 | 500 | Mg2H4 | 9.995 | 24 | −3917.22965 | 1.6296 6.1724 | −0.065 | 0.0116 |
| Our DFT code | r2scan+rvv10 | 500 | Mg2H4 | 9.995 | 80 | −3917.22970 | 1.6705 6.0133 | −0.066 | 0.0117 |
| Our DFT code | r2scan+rvv10 (spin) | 500 | Ca4Mg3H14 | 11.007 | 12 | −13295.13531 | 3.7760 7.4114 | −0.809 | 0.0840 |
| Our DFT code | r2scan+rvv10 | 500 | Ca4Mg3H14 | 10.847 | 8 | −13295.15219 | 3.8949 7.6219 | −0.219 | 0.0377 |
| Our DFT code | r2scan+rvv10 | 500 | Ca4Mg3H14 | 10.847 | 28 | −13295.15220 | 3.8949 7.4815 | −0.219 | 0.0377 |

Its other runs
| Program | Run | Functional | Cutoff or basis | Atoms | k-mesh | Charge | Energy (eV) | Levels round the gap (eV) |
| --- | --- | --- | --- | --- | --- | --- | --- | --- |
| VASP | supercell | pbesol | 300 eV | 100 | one point |  | −353.78617 | 1.554 1.737 4.508 4.518 |
| VASP | supercell | pbesol | 300 eV | 99 | one point | +2 | −352.50385 | 1.223 1.583 4.114 4.256 |
| VASP | supercell | pbesol | 300 eV | 99 | one point | +2 | −351.91684 | 1.452 1.614 3.615 4.351 |
| VASP | supercell | pbesol | 300 eV | 99 | one point | +2 | −352.28078 | 1.365 1.593 3.717 4.353 |
| VASP | supercell | pbesol | 300 eV | 99 | one point |  | −345.10580 | 1.559 3.136 4.256 4.370 |
| VASP | supercell | pbesol | 300 eV | 99 | one point |  | −345.10560 | 1.558 3.136 4.256 4.369 |
| VASP | supercell | pbesol | 300 eV | 99 | one point |  | −345.10274 | 1.553 3.138 4.257 4.372 |
| VASP | supercell | pbesol | 300 eV | 99 | one point | +1 | −348.55876 | 1.568 3.772 4.228 4.340; 1.248 1.575 4.149 4.280 |
| VASP | supercell | pbesol | 300 eV | 99 | one point | +1 | −348.48500 | 1.570 2.910 4.244 4.384; 1.378 1.578 3.667 4.331 |
| VASP | supercell | pbesol | 300 eV | 99 | one point | +1 | −348.56040 | 1.568 3.762 4.227 4.341; 1.250 1.574 4.147 4.277 |
| VASP | supercell | r2scan+rvv10 | 330 eV | 100 | one point |  | −528.22746 | 1.194 1.353 4.747 4.779 |
| VASP | supercell | r2scan+rvv10 | 330 eV | 99 | one point | +2 | −523.05030 | 0.863 1.232 4.309 4.465 |
| VASP | supercell | r2scan+rvv10 | 330 eV | 99 | one point |  | −515.49815 | 1.190 3.026 4.469 4.594 |
| VASP | supercell | r2scan+rvv10 | 330 eV | 99 | one point | +1 | −519.00817 | 1.221 3.639 4.429 4.576; 0.897 1.226 4.344 4.471 |
| VASP | supercell | pbesol | 300 eV | 100 | one point |  | −353.78296 | 1.552 1.734 4.511 4.516 |
| VASP | supercell | r2scan+rvv10 | 330 eV | 99 | one point | +1 | −518.54360 | 1.278 1.873 4.161 4.411; 1.072 1.289 2.998 4.369 |
